# Phonons of Na5SbO5 in DFT: Na15TaVSbO15

Calculated with VASP (r²SCAN+rVV10) and phonopy.

## The displacements

| Run | Atom | Displacement (Å) | Energy above the undisplaced cell (meV) | Restoring force over displacement (eV/Å²) | Electronic steps |
| --- | --- | --- | --- | --- | --- |
| 1 | O 1 | 0.0109 −0.0168 −0.0001 | 3.49 | 20.076 | 11 |
| 2 | O 1 | −0.0060 0.0000 0.0191 | 1.31 | 6.485 | 12 |
| 3 | O 9 | −0.0060 0.0000 0.0191 | 3.37 | 16.525 | 13 |
| 4 | O 9 | 0.0109 −0.0168 −0.0001 | 2.32 | 10.887 | 13 |
| 5 | O 9 | 0.0109 0.0168 −0.0001 | 0.71 | 3.919 | 12 |
| 6 | O 17 | −0.0060 0.0000 0.0191 | 2.33 | 10.686 | 12 |
| 7 | O 17 | 0.0109 −0.0168 −0.0001 | 2.09 | 9.276 | 12 |
| 8 | O 17 | 0.0109 0.0168 −0.0001 | 1.35 | 6.360 | 11 |
| 9 | Na 41 | −0.0060 0.0000 0.0191 | 1.15 | 6.537 | 10 |
| 10 | Na 41 | 0.0109 −0.0168 −0.0001 | 0.62 | 2.938 | 10 |
| 11 | Na 41 | 0.0109 0.0168 −0.0001 | 0.60 | 3.318 | 11 |
| 12 | Na 49 | −0.0060 0.0000 0.0191 | 0.93 | 3.248 | 10 |
| 13 | Na 49 | 0.0109 −0.0168 −0.0001 | 0.99 | 4.500 | 12 |
| 14 | Na 49 | 0.0109 0.0168 −0.0001 | 0.58 | 4.259 | 11 |
| 15 | Na 65 | 0.0109 −0.0168 −0.0001 | 1.27 | 5.177 | 13 |
| 16 | Na 65 | −0.0060 0.0000 0.0191 | 1.31 | 5.985 | 13 |
| 17 | Sb 81 | 0.0109 −0.0168 −0.0001 | 7.54 | 37.584 | 13 |
| 18 | Sb 81 | −0.0060 0.0000 0.0191 | 7.87 | 39.119 | 13 |
| 19 | O 1 | −0.0109 0.0168 0.0001 | 4.80 | 21.195 | 11 |
| 20 | O 9 | 0.0060 0.0000 −0.0191 | 3.51 | 17.669 | 13 |
| 21 | O 9 | −0.0109 0.0168 0.0001 | 2.09 | 10.763 | 10 |
| 22 | O 9 | −0.0109 −0.0168 0.0001 | 0.92 | 3.949 | 12 |
| 23 | O 17 | 0.0060 0.0000 −0.0191 | 2.00 | 10.622 | 12 |
| 24 | O 17 | −0.0109 0.0168 0.0001 | 1.68 | 9.253 | 13 |
| 25 | O 17 | −0.0109 −0.0168 0.0001 | 1.28 | 6.409 | 12 |
| 26 | Na 41 | 0.0060 0.0000 −0.0191 | 1.08 | 5.913 | 10 |
| 27 | Na 41 | −0.0109 0.0168 0.0001 | 0.92 | 3.873 | 12 |
| 28 | Na 41 | −0.0109 −0.0168 0.0001 | 0.80 | 3.118 | 12 |
| 29 | Na 49 | 0.0060 0.0000 −0.0191 | 0.57 | 3.597 | 12 |
| 30 | Na 49 | −0.0109 0.0168 0.0001 | 0.93 | 4.815 | 10 |
| 31 | Na 49 | −0.0109 −0.0168 0.0001 | 1.36 | 4.139 | 12 |
| 32 | Na 65 | −0.0109 0.0168 0.0001 | 0.95 | 5.322 | 13 |
| 33 | Sb 81 | −0.0109 0.0168 0.0001 | 7.35 | 36.517 | 14 |
| 34 | O 1 | 0.0060 0.0000 −0.0191 | 1.32 | 6.478 | 12 |
| 35 | Na 65 | 0.0060 0.0000 −0.0191 | 1.30 | 5.983 | 12 |
| 36 | Sb 81 | 0.0060 0.0000 −0.0191 | 7.87 | 39.106 | 12 |

## The run that the report quotes

```
DAV:   7    -0.718812754866E+03    0.96350E-04   -0.38502E-04 11520   0.935E-02    0.314E-02
DAV:   8    -0.718812813991E+03   -0.59125E-04   -0.63712E-05 11190   0.580E-02    0.110E-02
DAV:   9    -0.718812860804E+03   -0.46813E-04   -0.23079E-05  9120   0.253E-02    0.575E-03
DAV:  10    -0.718812880433E+03   -0.19629E-04   -0.18637E-06  5070   0.202E-02    0.196E-03
DAV:  11    -0.718812892875E+03   -0.12442E-04   -0.13663E-06  5040   0.116E-02    0.500E-04
DAV:  12    -0.718812895835E+03   -0.29605E-05   -0.10020E-06  5040   0.134E-02    0.439E-04
DAV:  13    -0.718812897989E+03   -0.21534E-05   -0.77662E-07  4860   0.870E-03
   1 F= -.71881290E+03 E0= -.71881290E+03  d E =-.498033E-16
```

```
  FREE ENERGIE OF THE ION-ELECTRON SYSTEM (eV)
  ---------------------------------------------------
  free  energy   TOTEN  =      -718.81289799 eV

  energy  without entropy=     -718.81289799  energy(sigma->0) =     -718.81289799
 POSITION                                       TOTAL-FORCE (eV/Angst)
 -----------------------------------------------------------------------------------
      2.39243     -1.00989      2.40027        -0.018869     -0.026767      0.061878
      5.54919     -5.86866      2.36049         0.003527     -0.033628      0.006604
      5.54919      3.84887      2.36049         0.003424     -0.023242      0.006610
      8.70594     -1.00989      2.32070         0.000515     -0.028352      0.002270
      0.86377      1.00989      7.28039         0.003692      0.028392     -0.015445
      4.02053     -3.84887      7.24061        -0.000882      0.030746     -0.002927
      4.02053      5.86866      7.24061        -0.000950      0.026059     -0.002845
      7.17729      1.00989      7.20082        -0.001913      0.028386     -0.002463
      1.07671      1.42133      3.76282        -0.156090      0.058500      0.201211
      4.23347     -3.43744      3.72303         0.004807      0.003100     -0.003503
      4.23347      6.28009      3.72303         0.002502      0.002834     -0.001756
      7.39023      1.42133      3.68325         0.002343      0.001576     -0.000468
      3.70815      1.42133      1.03773        -0.143455     -0.045038      0.191026
      6.86490     -3.43744      0.99795        -0.005096      0.002196      0.007099
      6.86490      6.28009      0.99795        -0.003035      0.001886      0.005220
     10.02166      1.42133      0.95816        -0.005405      0.003468      0.008279
      0.96370      1.11940      1.01399         0.015871     -0.002803      0.101284
      4.12046     -3.73937      0.97421        -0.007499      0.002492     -0.005405
      4.12046      5.97816      0.97421        -0.007520      0.007255     -0.006453
      7.27721      1.11940      0.93442        -0.001331      0.004321     -0.004703
      3.82116      1.11940      3.78656         0.036960      0.012739      0.120339
      6.97792     -3.73937      3.74677         0.009331      0.001935      0.009713
      6.97792      5.97816      3.74677         0.009474      0.006654      0.010877
     10.13468      1.11940      3.70699         0.015565      0.004897      0.011522
      2.29250     -1.11940      8.66668         0.010140     -0.008162     -0.000589
      5.44926     -5.97816      8.62689         0.002819      0.002757     -0.004163
      5.44926      3.73937      8.62689         0.008756     -0.004416      0.005863
      8.60602     -1.11940      8.58711         0.004399     -0.006690      0.003321
     -0.56496     -1.11940      5.89411        -0.006827     -0.000947     -0.016761
      2.59180     -5.97816      5.85432        -0.008159     -0.004900     -0.010183
      2.59180      3.73937      5.85432        -0.014134     -0.012151     -0.020417
      5.74856     -1.11940      5.81454        -0.012449     -0.002552     -0.012757
      2.17949     -1.42133      5.91785        -0.000360      0.004912     -0.007586
      5.33625     -6.28009      5.87806         0.001582     -0.005570     -0.004786
      5.33625      3.43744      5.87806        -0.006873     -0.005408      0.001250
      8.49300     -1.42133      5.83828        -0.004606     -0.002725      0.002273
     -0.45195     -1.42133      8.64293         0.007176     -0.009758     -0.016204
      2.70481     -6.28009      8.60315         0.000919      0.000378     -0.007634
      2.70481      3.43744      8.60315         0.009167      0.000567     -0.013647
      5.86157     -1.42133      8.56336         0.003050     -0.002198     -0.006507
     -0.69107      1.35367      8.97822         0.006567     -0.005734      0.034378
      2.46569     -3.50509      8.93843         0.003670     -0.001585     -0.001126
      2.46569      6.21244      8.93843         0.003360     -0.001395     -0.000308
      5.62245      1.35367      8.89865         0.003608     -0.001769     -0.000169
      2.41861      1.35367      5.58257        -0.000686      0.002722      0.038006
      5.57537     -3.50509      5.54278        -0.004022     -0.001841      0.002283
      5.57537      6.21244      5.54278        -0.003749     -0.001721      0.001429
      8.73213      1.35367      5.50300        -0.003797     -0.001501      0.002427
     -0.62996      1.17764      5.37723         0.005162      0.014236      0.006107
      2.52680     -3.68112      5.33744         0.014677      0.013300     -0.003778
      2.52680      6.03641      5.33744         0.014871      0.016087     -0.003704
      5.68356      1.17764      5.29766         0.020139      0.014754      0.000186
      2.35750      1.17764      9.18356        -0.023745      0.014764      0.013930
      5.51426     -3.68112      9.14377        -0.014230      0.012827      0.004186
      5.51426      6.03641      9.14377        -0.014452      0.015555      0.004123
      8.67101      1.17764      9.10399        -0.009040      0.014137      0.008044
      3.88616     -1.17764      4.30344        -0.004760     -0.029974      0.007551
      7.04291     -6.03641      4.26365        -0.019999     -0.001349      0.008328
      7.04291      3.68112      4.26365        -0.013713     -0.013546      0.002979
     10.19967     -1.17764      4.22387        -0.016344     -0.015744      0.003867
      0.89870     -1.17764      0.49711         0.024101      0.000983     -0.000162
      4.05546     -6.03641      0.45732         0.015397     -0.015395     -0.004908
      4.05546      3.68112      0.45732         0.009164     -0.027394      0.000454
      7.21222     -1.17764      0.41754         0.012805     -0.013135     -0.003971
      2.39243     -3.26084      2.40027        -0.000609      0.007733     -0.000520
      5.54919     -8.11961      2.36049        -0.011026      0.009192     -0.013967
      5.54919      1.59792      2.36049        -0.011016      0.006312     -0.013843
      8.70595     -3.26084      2.32070         0.000669      0.007729     -0.001243
      0.86377      3.26084      7.28039        -0.002113     -0.007670      0.006723
      4.02053     -1.59792      7.24061         0.000247     -0.008669      0.002139
      4.02053      8.11961      7.24061         0.000100     -0.006796      0.002142
      7.17729      3.26084      7.20082         0.001157     -0.007765      0.001084
      0.83759     -1.35367      4.09810        -0.006620     -0.023662      0.004747
      3.99435     -6.21244      4.05831         0.001174      0.003095     -0.000861
      3.99435      3.50509      4.05831         0.011755      0.011347     -0.004744
      7.15111     -1.35367      4.01853         0.005104      0.001112     -0.001776
      3.94727     -1.35367      0.70245        -0.013743      0.026465      0.007391
      7.10403     -6.21244      0.66266         0.004334     -0.008038     -0.002024
      7.10403      3.50509      0.66266        -0.006211      0.000159      0.001712
     10.26078     -1.35367      0.62288        -0.002249      0.002186      0.000810
      2.38645      0.90519      2.41936         0.274733     -0.009862     -0.733799
      5.54919     -3.95358      2.36049        -0.000636      0.004723     -0.005222
      5.54919      5.76395      2.36049        -0.000759     -0.004074     -0.005356
      8.70594      0.90519      2.32070        -0.004855     -0.000238     -0.011063
      0.86377     -0.90519      7.28039        -0.004992     -0.000310      0.024360
      4.02053     -5.76395      7.24061         0.002546     -0.002082      0.013093
      4.02053      3.95358      7.24061         0.002749      0.000679      0.013300
      7.17729     -0.90519      7.20082         0.004711      0.000407      0.007324
 -----------------------------------------------------------------------------------
    total drift:                               -0.000088     -0.000424     -0.000005
```

## Frequencies at the wave vectors that the supercell holds, in THz

(0.500, 0.000, 0.000): 1.85 2.20 2.67 3.06 3.49 3.50 3.98 4.08 4.29 4.33 4.51 4.74 4.94 5.03 5.27 5.31 5.42 5.56 5.62 5.81 5.98 6.00 6.10 6.33 6.36 6.52 6.81 6.91 6.95 7.07 7.18 7.39 7.57 7.63 7.97 8.12 8.32 8.37 8.42 8.58 8.83 9.13 10.25 10.31 10.55 10.65 10.80 10.89 11.15 11.25 12.59 13.39 13.47 13.82 14.44 14.60 15.85 16.40 16.65 17.16 18.47 18.63 18.91 19.42 21.35 21.51

(0.500, 0.500, 0.000): 2.13 2.34 2.64 2.94 3.52 3.56 3.80 4.18 4.22 4.45 4.53 4.60 4.71 4.78 5.01 5.02 5.18 5.38 5.69 5.72 5.94 5.97 5.98 6.08 6.24 6.29 6.35 6.80 6.94 7.20 7.30 7.55 7.84 7.97 8.02 8.21 8.36 8.38 8.69 8.86 9.01 9.15 9.73 9.80 10.56 10.62 10.83 11.33 11.35 11.69 12.74 12.90 13.51 13.73 14.36 14.38 14.92 15.67 16.48 17.05 18.32 18.66 18.94 19.34 21.58 21.90

Further known sources of error: the phonons' missing dipole–dipole term.
